# Inelastic neutron scattering: Nb5Ag3Cl28, polymorph S4

The nominal charges in Nb5Ag3Cl28 are Nb +5, Ag +1 and Cl -1.

Inelastic neutron scattering of polymorph S4: peaks of a powder's coherent one-phonon spectrum at 20 K, from the learned potential's phonons, averaged over Q from 2 to 10 1/Å
A peak is a bin, 0.72 meV wide, that stands over three combined standard errors above the dip between it and any higher one. The search starts after the first bin that lies wholly above 0.1 THz, and at most the ten highest are listed.
| Energy (meV) | THz | S (fm² per meV and atom) | Standard error of S over ten batches of directions |
| --- | --- | --- | --- |
| 3.3 | 0.79 | 1.0467 | ±0.0234 |
| 6.9 | 1.66 | 0.8169 | ±0.0110 |
| 11.2 | 2.71 | 0.3307 | ±0.0045 |
| 12.7 | 3.06 | 0.4135 | ±0.0057 |
| 14.1 | 3.41 | 0.2752 | ±0.0041 |
| 15.5 | 3.76 | 0.3509 | ±0.0036 |
| 17.0 | 4.11 | 0.2790 | ±0.0053 |
| 21.3 | 5.16 | 0.3017 | ±0.0037 |
| 23.5 | 5.68 | 0.1927 | ±0.0027 |
| 24.9 | 6.03 | 0.1597 | ±0.0020 |

Limits and warnings
The bars cover the sampling alone. Incoherent scattering, absorption, scattering by several phonons and the modes' widths are left out, as is which Q and E an instrument can reach.
With the force constants interpolated between the supercell's own wave vectors, S4 has imaginary modes down to 0.21i THz, which are left out of any sum that meets them. At q = (1/8, 1/16, −1/16) in the conventional cell's reciprocal axes, interpolation gives 0.21i THz, and a supercell that holds that wave vector gives 0.23 THz. So that mode is an artefact of the interpolation.
In S4 57% of the rms force at 600 K isn't harmonic, so its values at that temperature and above are rough.
For Ag in S4 67% of the rms force isn't harmonic at 300 K, so that element's motion is rough from there.
No separate long-range electric term is added to the phonons, so the splitting of longitudinal from transverse optical modes is missing at Γ and rough near it.

Wall time and hardware
The phonons, the pair distributions and the neutron spectra together, in the learned potential, for S4 (36 atoms in the cell): 35 s on one H100 and 20 CPU cores, both shared with up to five other calculations.
